# HSE06 in a strained film for F2-1: KY6AgAuBr21

Its self-consistent runs, the preliminary ones and those for corrections included. Energies and band edges depend on the cutoff and k-points, and different programs and functionals share no zero. A gap that is reported also takes in k-points off these meshes
| Program | Functional | Cutoff (eV) | Cell | Å³/atom | k-points | Energy (eV) | Band edges on its mesh (eV) | Pressure (GPa) | Largest force (eV/Å) |
| --- | --- | --- | --- | --- | --- | --- | --- | --- | --- |
| Our DFT code | r2scan+rvv10 | 500 | K2Ag2Y12Au2Br42 | 33.520 | 13 | −208261.54365 | 3.0209 6.1387 | −0.048 | 0.0020 |
| Our DFT code | r2scan+rvv10 | 500 | K2Ag2Y12Au2Br42 | 33.857 | 13 | −208261.52553 | 2.9075 6.0515 | −0.157 | 0.0018 |
| Our DFT code | r2scan+rvv10 | 500 | K2Ag2Y12Au2Br42 | 33.857 | 13 | −208261.52718 | 2.9266 6.0489 | −0.167 | 0.0010 |
| Our DFT code | r2scan+rvv10 | 500 | K2Ag2Y12Au2Br42 | 33.857 | 13 | −208261.52403 | 2.9127 6.0474 | −0.181 | 0.0008 |
| Our DFT code | r2scan+rvv10 | 500 | K2Ag2Y12Au2Br42 | 33.520 | 13 | −208261.53372 | 3.0294 6.1441 | −0.077 | 0.0010 |
| Our DFT code | r2scan+rvv10 | 500 | K2Ag2Y12Au2Br42 | 33.520 | 13 | −208261.53780 | 3.0292 6.1347 | −0.042 | 0.0009 |
| Our DFT code | r2scan+rvv10 | 500 | K2Ag2Y12Au2Br42 | 33.520 | 13 | −208261.53780 | 3.0239 6.1474 | −0.071 | 0.0007 |
| Our DFT code | r2scan+rvv10 | 500 | K2Ag2Y12Au2Br42 | 33.284 | 13 | −208261.53687 | 3.0951 6.1935 | 0.068 | 0.0011 |
| Our DFT code | r2scan+rvv10 | 500 | K2Ag2Y12Au2Br42 | 33.758 | 13 | −208261.52961 | 2.9465 6.0817 | −0.159 | 0.0004 |
| Our DFT code | r2scan+rvv10 | 500 | K2Ag2Y12Au2Br42 | 33.295 | 13 | −208261.53669 | 3.0915 6.1900 | 0.064 | 0.0012 |
| Our DFT code | r2scan+rvv10 | 500 | K2Ag2Y12Au2Br42 | 33.747 | 13 | −208261.52983 | 2.9501 6.0851 | −0.156 | 0.0005 |
| Our DFT code | hse06 | 500 | K2Ag2Y12Au2Br42 | 33.520 | 3 | −207861.70877 | 2.4576 6.5119 |  |  |
| Our DFT code | r2scan+rvv10 | 500 | K2Ag2Y12Au2Br42 | 33.295 | 6 | −208261.53658 | 3.0915 6.2005 |  |  |
| Our DFT code | r2scan+rvv10 | 500 | K2Ag2Y12Au2Br42 | 33.520 | 6 | −208261.54361 | 3.0209 6.1482 |  |  |
| Our DFT code | r2scan+rvv10 | 500 | K2Ag2Y12Au2Br42 | 33.747 | 6 | −208261.52971 | 2.9501 6.0929 |  |  |
| Our DFT code | hse06 | 500 | K2Ag2Y12Au2Br42 | 33.295 | 3 | −207861.59163 | 2.5272 6.5521 |  |  |
| Our DFT code | hse06 | 500 | K2Ag2Y12Au2Br42 | 33.520 | 3 | −207861.70490 | 2.4589 6.5026 |  |  |
| Our DFT code | hse06 | 500 | K2Ag2Y12Au2Br42 | 33.747 | 3 | −207861.79790 | 2.3915 6.4501 |  |  |
